# A search under pressure: BaReMo5

DFT here is VASP in r²SCAN+rVV10.

S1 at 5 GPa, as DFT relaxed it:
P4mm; a 4.409, b 4.409, c 41.020, α 90.0, β 90.0, γ 90.0
Ba 1a 0.000 0.000 0.027
Ba 1a 0.000 0.000 0.136
Ba 1a 0.000 0.000 0.239
Ba 1b 0.500 0.500 0.980
Ba 1b 0.500 0.500 0.083
Ba 1b 0.500 0.500 0.192
Re 1b 0.500 0.500 0.878
Re 1a 0.000 0.000 0.647
Re 1a 0.000 0.000 0.495
Re 1b 0.500 0.500 0.275
Re 1a 0.000 0.000 0.945
Re 1a 0.000 0.000 0.341
Mo 2c 0.500 0.000 0.838
Mo 2c 0.500 0.000 0.914
Mo 1b 0.500 0.500 0.724
Mo 2c 0.500 0.000 0.762
Mo 1b 0.500 0.500 0.801
Mo 2c 0.500 0.000 0.609
Mo 1b 0.500 0.500 0.648
Mo 2c 0.500 0.000 0.685
Mo 1b 0.500 0.500 0.496
Mo 2c 0.500 0.000 0.533
Mo 1b 0.500 0.500 0.572
Mo 2c 0.500 0.000 0.381
Mo 1b 0.500 0.500 0.420
Mo 2c 0.500 0.000 0.457
Mo 2c 0.000 0.500 0.305
Mo 1b 0.500 0.500 0.345
Mo 1a 0.000 0.000 0.875
Mo 1a 0.000 0.000 0.723
Mo 1a 0.000 0.000 0.799
Mo 1a 0.000 0.000 0.571
Mo 1a 0.000 0.000 0.418
Ba has 9 to 14 neighbours at 3.38–4.48 Å; Re has 10 to 14 neighbours at 2.53–3.44 Å; Mo has 8 or 14 neighbours at 2.53–3.48 Å.

VASP's OSZICAR for S1 at 5 GPa, and the stress from its OUTCAR, to which the script adds a correction for the finite basis (the Pulay stress):
DAV:  17    -0.128714690647E+04    0.37065E+01   -0.18399E+00 18645   0.429E+00    0.661E+01
DAV:  18    -0.128676671869E+04    0.38019E+00   -0.23168E+00 16995   0.590E+00    0.532E+01
DAV:  19    -0.128297030667E+04    0.37964E+01   -0.12047E+01 16455   0.102E+01    0.289E+01
DAV:  20    -0.128364704426E+04   -0.67674E+00   -0.43331E+00 17625   0.581E+00    0.320E+01
DAV:  21    -0.128370100360E+04   -0.53959E-01   -0.57977E-01 18150   0.249E+00    0.314E+01
DAV:  22    -0.128350122664E+04    0.19978E+00   -0.11170E-01 18135   0.943E-01    0.299E+01
DAV:  23    -0.128431302051E+04   -0.81179E+00   -0.20377E-01 16155   0.156E+00    0.327E+01
DAV:  24    -0.128287778853E+04    0.14352E+01   -0.13498E+00 16050   0.491E+00    0.257E+01
DAV:  25    -0.128257626939E+04    0.30152E+00   -0.25361E+00 16845   0.562E+00    0.167E+01
DAV:  26    -0.128250887017E+04    0.67399E-01   -0.74914E-01 19215   0.267E+00    0.151E+01
DAV:  27    -0.128253227456E+04   -0.23404E-01   -0.83017E-02 17790   0.924E-01    0.151E+01
DAV:  28    -0.128258900587E+04   -0.56731E-01   -0.26487E-02 17970   0.479E-01    0.149E+01
DAV:  29    -0.128258484668E+04    0.41592E-02   -0.52386E-03 18645   0.217E-01    0.149E+01
DAV:  30    -0.128266177466E+04   -0.76928E-01   -0.16254E-02 16590   0.512E-01    0.155E+01
DAV:  31    -0.128236935276E+04    0.29242E+00   -0.83303E-02 16035   0.103E+00    0.142E+01
DAV:  32    -0.128238908636E+04   -0.19734E-01   -0.32028E-02 18015   0.571E-01    0.147E+01
DAV:  33    -0.128262946993E+04   -0.24038E+00   -0.58763E-01 15645   0.299E+00    0.164E+01
DAV:  34    -0.128637397610E+04   -0.37445E+01   -0.70105E+00 16650   0.923E+00    0.337E+01
DAV:  35    -0.128527706836E+04    0.10969E+01   -0.15610E+00 16275   0.418E+00    0.296E+01
DAV:  36    -0.128546713546E+04   -0.19007E+00   -0.24671E-01 18660   0.103E+00    0.301E+01
DAV:  37    -0.128548924252E+04   -0.22107E-01   -0.28475E-02 18705   0.435E-01    0.302E+01
DAV:  38    -0.128505717043E+04    0.43207E+00   -0.87953E-02 16530   0.112E+00    0.296E+01
DAV:  39    -0.128340561585E+04    0.16516E+01   -0.62984E-01 16020   0.263E+00    0.257E+01
DAV:  40    -0.128197967185E+04    0.14259E+01   -0.12599E+00 17460   0.377E+00    0.197E+01
DAV:  41    -0.128196622733E+04    0.13445E-01   -0.34572E-01 17730   0.186E+00    0.204E+01
DAV:  42    -0.128191015566E+04    0.56072E-01   -0.96569E-02 18405   0.779E-01    0.204E+01
DAV:  43    -0.128210512149E+04   -0.19497E+00   -0.53420E-02 16020   0.110E+00    0.213E+01
DAV:  44    -0.128197033011E+04    0.13479E+00   -0.11040E-01 17310   0.127E+00    0.189E+01
DAV:  45    -0.128188456694E+04    0.85763E-01   -0.14848E-01 18120   0.122E+00    0.167E+01
DAV:  46    -0.128179375258E+04    0.90814E-01   -0.36664E-02 18315   0.644E-01    0.160E+01
DAV:  47    -0.128177623109E+04    0.17521E-01   -0.45753E-02 16650   0.825E-01    0.165E+01
DAV:  48    -0.128176324596E+04    0.12985E-01   -0.13513E-02 16980   0.331E-01    0.162E+01
DAV:  49    -0.128163900909E+04    0.12424E+00   -0.21334E-02 17025   0.511E-01    0.149E+01
DAV:  50    -0.128144537593E+04    0.19363E+00   -0.99655E-02 16770   0.105E+00    0.115E+01
DAV:  51    -0.128143728707E+04    0.80889E-02   -0.27317E-02 17250   0.479E-01    0.111E+01
DAV:  52    -0.128116968502E+04    0.26760E+00   -0.96545E-01 16230   0.412E+00    0.611E+00
DAV:  53    -0.128119127709E+04   -0.21592E-01   -0.24634E-01 16755   0.158E+00    0.651E+00
DAV:  54    -0.128119002026E+04    0.12568E-02   -0.34929E-02 18435   0.505E-01    0.603E+00
DAV:  55    -0.128118724774E+04    0.27725E-02   -0.12543E-02 17880   0.440E-01    0.533E+00
DAV:  56    -0.128118170552E+04    0.55422E-02   -0.10856E-02 18825   0.413E-01    0.514E+00
DAV:  57    -0.128117978759E+04    0.19179E-02   -0.82654E-03 18480   0.331E-01    0.491E+00
DAV:  58    -0.128117939122E+04    0.39637E-03   -0.34832E-03 17655   0.287E-01    0.486E+00
DAV:  59    -0.128117895505E+04    0.43617E-03   -0.87786E-04 16770   0.129E-01    0.470E+00
DAV:  60    -0.128117810064E+04    0.85440E-03   -0.72607E-04 17505   0.103E-01    0.455E+00
DAV:  61    -0.128117700505E+04    0.10956E-02   -0.75296E-04 17100   0.116E-01    0.436E+00
DAV:  62    -0.128118802165E+04   -0.11017E-01   -0.75559E-02 15885   0.123E+00    0.311E+00
DAV:  63    -0.128117765018E+04    0.10371E-01   -0.26290E-02 18870   0.764E-01    0.230E+00
DAV:  64    -0.128117605582E+04    0.15944E-02   -0.67388E-03 16710   0.412E-01    0.189E+00
DAV:  65    -0.128117239646E+04    0.36594E-02   -0.11385E-02 16830   0.390E-01    0.130E+00
DAV:  66    -0.128117174397E+04    0.65249E-03   -0.61292E-03 18495   0.294E-01    0.147E+00
DAV:  67    -0.128117192491E+04   -0.18094E-03   -0.93837E-03 16740   0.410E-01    0.164E+00
DAV:  68    -0.128117152020E+04    0.40471E-03   -0.30394E-03 19755   0.228E-01    0.123E+00
DAV:  69    -0.128117120462E+04    0.31557E-03   -0.14256E-03 17430   0.138E-01    0.100E+00
DAV:  70    -0.128117094082E+04    0.26380E-03   -0.41290E-04 16980   0.933E-02    0.880E-01
DAV:  71    -0.128117079167E+04    0.14915E-03   -0.15754E-04 15300   0.476E-02    0.761E-01
DAV:  72    -0.128117008893E+04    0.70275E-03   -0.34446E-03 15840   0.243E-01    0.220E-01
DAV:  73    -0.128117011206E+04   -0.23140E-04   -0.79600E-04 19335   0.118E-01    0.218E-01
DAV:  74    -0.128117012119E+04   -0.91240E-05   -0.14407E-04 15330   0.547E-02    0.209E-01
DAV:  75    -0.128117012847E+04   -0.72859E-05   -0.63485E-05 11055   0.458E-02
   1 F= -.12811701E+04 E0= -.12810855E+04  d E =-.169320E+00
  in kB      44.19648    44.19648    43.52489     0.00000     0.00000     0.00000
  external pressure =       43.97 kB  Pullay stress =        0.00 kB

S13 at 5 GPa, as DFT relaxed it:
P-4m2; a 4.411, b 4.411, c 40.999, α 90.0, β 90.0, γ 90.0
Ba 2g 0.500 0.000 0.973
Ba 2g 0.500 0.000 0.870
Ba 2g 0.500 0.000 0.083
Re 2g 0.000 0.500 0.232
Re 2e 0.000 0.000 0.348
Re 2g 0.000 0.500 0.835
Mo 2e 0.000 0.000 0.272
Mo 2e 0.000 0.000 0.196
Mo 2g 0.000 0.500 0.385
Mo 2g 0.500 0.000 0.310
Mo 2g 0.000 0.500 0.309
Mo 1d 0.000 0.000 0.500
Mo 2g 0.000 0.500 0.461
Mo 2e 0.000 0.000 0.424
Mo 2g 0.000 0.500 0.614
Mo 2f 0.500 0.500 0.576
Mo 2g 0.000 0.500 0.538
Mo 2f 0.500 0.500 0.805
Mo 2g 0.000 0.500 0.765
Mo 2f 0.500 0.500 0.272
Mo 2f 0.500 0.500 0.348
Mo 1c 0.500 0.500 0.500
Ba has 9 to 14 neighbours at 3.38–4.48 Å; Re has 10 to 14 neighbours at 2.53–3.44 Å; Mo has 8 or 14 neighbours at 2.53–3.48 Å.

VASP's OSZICAR for S13 at 5 GPa, and the stress from its OUTCAR, to which the script adds a correction for the finite basis (the Pulay stress):
       N       E                     dE             d eps       ncg     rms          rms(c)
DAV:   1    -0.165385854303E+04   -0.16539E+04   -0.20617E+02 17775   0.712E+01    0.161E+02
DAV:   2    -0.233030279008E+04   -0.67644E+03   -0.78213E+03 18795   0.113E+02    0.185E+02
DAV:   3    -0.129556206271E+04    0.10347E+04   -0.19430E+03 18600   0.109E+02    0.810E+01
DAV:   4    -0.128003654889E+04    0.15526E+02   -0.13293E+03 19260   0.809E+01    0.693E+01
DAV:   5    -0.129250503804E+04   -0.12468E+02   -0.49315E+02 19080   0.564E+01    0.896E+01
DAV:   6    -0.128294224729E+04    0.95628E+01   -0.10731E+02 16605   0.278E+01    0.846E+01
DAV:   7    -0.128637773526E+04   -0.34355E+01   -0.30702E+01 18660   0.946E+00    0.869E+01
DAV:   8    -0.128734948555E+04   -0.97175E+00   -0.58288E+00 19200   0.498E+00    0.892E+01
DAV:   9    -0.128766119239E+04   -0.31171E+00   -0.15550E+00 17205   0.258E+00    0.902E+01
DAV:  10    -0.128780685805E+04   -0.14567E+00   -0.53968E-01 17910   0.162E+00    0.921E+01
DAV:  11    -0.128575020027E+04    0.20567E+01   -0.23151E+00 16470   0.485E+00    0.773E+01
DAV:  12    -0.128523582033E+04    0.51438E+00   -0.75198E-01 17430   0.255E+00    0.759E+01
DAV:  13    -0.128286802890E+04    0.23678E+01   -0.55508E+00 16650   0.779E+00    0.696E+01
DAV:  14    -0.128312540367E+04   -0.25737E+00   -0.14082E+00 18015   0.504E+00    0.756E+01
DAV:  15    -0.128348875099E+04   -0.36335E+00   -0.42502E-01 18300   0.200E+00    0.884E+01
DAV:  16    -0.128246188737E+04    0.10269E+01   -0.71536E+00 16725   0.842E+00    0.282E+01
DAV:  17    -0.128344017507E+04   -0.97829E+00   -0.27020E+00 18165   0.503E+00    0.258E+01
DAV:  18    -0.128455201964E+04   -0.11118E+01   -0.12265E+00 18885   0.295E+00    0.272E+01
DAV:  19    -0.128381564667E+04    0.73637E+00   -0.39482E-01 17115   0.184E+00    0.241E+01
DAV:  20    -0.128186270615E+04    0.19529E+01   -0.14031E+00 15780   0.409E+00    0.182E+01
DAV:  21    -0.128167252789E+04    0.19018E+00   -0.15030E+00 17610   0.474E+00    0.205E+01
DAV:  22    -0.128168804933E+04   -0.15521E-01   -0.81131E-01 18105   0.227E+00    0.167E+01
DAV:  23    -0.128139822814E+04    0.28982E+00   -0.23839E-01 18165   0.146E+00    0.112E+01
DAV:  24    -0.128133672017E+04    0.61508E-01   -0.12267E-01 17310   0.113E+00    0.921E+00
DAV:  25    -0.128120349570E+04    0.13322E+00   -0.12955E-01 17955   0.137E+00    0.608E+00
DAV:  26    -0.128120327720E+04    0.21850E-03   -0.89885E-02 18495   0.104E+00    0.556E+00
DAV:  27    -0.128115260167E+04    0.50676E-01   -0.51496E-02 18990   0.778E-01    0.347E+00
DAV:  28    -0.128116454705E+04   -0.11945E-01   -0.13558E-02 16245   0.362E-01    0.394E+00
DAV:  29    -0.128114478371E+04    0.19763E-01   -0.10116E-02 17310   0.322E-01    0.241E+00
DAV:  30    -0.128114867874E+04   -0.38950E-02   -0.93004E-03 15915   0.430E-01    0.141E+00
DAV:  31    -0.128112616279E+04    0.22516E-01   -0.31161E-02 16845   0.668E-01    0.209E+00
DAV:  32    -0.128112805553E+04   -0.18927E-02   -0.12018E-02 17625   0.295E-01    0.122E+00
DAV:  33    -0.128112809629E+04   -0.40755E-04   -0.26871E-03 18045   0.127E-01    0.893E-01
DAV:  34    -0.128112724703E+04    0.84926E-03   -0.30558E-03 16560   0.214E-01    0.647E-01
DAV:  35    -0.128112812211E+04   -0.87508E-03   -0.12943E-03 16695   0.109E-01    0.521E-01
DAV:  36    -0.128112703951E+04    0.10826E-02   -0.38792E-04 15225   0.113E-01    0.501E-01
DAV:  37    -0.128112691063E+04    0.12888E-03   -0.43374E-04 15600   0.643E-02    0.514E-01
DAV:  38    -0.128112640602E+04    0.50460E-03   -0.64694E-04 17580   0.888E-02    0.402E-01
DAV:  39    -0.128112644985E+04   -0.43825E-04   -0.16738E-04 14130   0.517E-02    0.463E-01
DAV:  40    -0.128112644191E+04    0.79433E-05   -0.35774E-05  9030   0.253E-02
   1 F= -.12811264E+04 E0= -.12810421E+04  d E =-.168742E+00
  in kB      44.71124    44.71124    44.66376     0.00000    -0.00000     0.00000
  external pressure =       44.70 kB  Pullay stress =        0.00 kB

Re at 5 GPa, as DFT relaxed it:
P63/mmc; a 2.745, b 2.745, c 4.425, α 90.0, β 90.0, γ 120.0
Re 2d 0.333 0.667 0.750
Re has 12 neighbours at 2.72–2.74 Å.

VASP's OSZICAR for Re at 5 GPa, and the stress from its OUTCAR, to which the script adds a correction for the finite basis (the Pulay stress):
       N       E                     dE             d eps       ncg     rms          rms(c)
DAV:   1    -0.107748070406E+03   -0.10775E+03   -0.10622E+00  6780   0.100E+01    0.295E+01
DAV:   2    -0.107732831504E+03    0.15239E-01   -0.21573E-02  7556   0.116E+00    0.284E+01
DAV:   3    -0.107732444176E+03    0.38733E-03   -0.42240E-02  7020   0.152E+00    0.700E+00
DAV:   4    -0.107729433680E+03    0.30105E-02   -0.69106E-03  7040   0.764E-01    0.538E+00
DAV:   5    -0.107729613042E+03   -0.17936E-03   -0.36162E-04  7176   0.192E-01    0.207E+00
DAV:   6    -0.107729589988E+03    0.23054E-04   -0.27581E-05  7352   0.548E-02    0.952E-01
DAV:   7    -0.107729568124E+03    0.21864E-04   -0.97636E-06  6952   0.329E-02    0.510E-02
DAV:   8    -0.107729566467E+03    0.16572E-05   -0.25329E-08  3728   0.171E-03    0.145E-02
DAV:   9    -0.107729566152E+03    0.31456E-06   -0.67294E-09  3588   0.635E-04
   1 F= -.10772957E+03 E0= -.10772621E+03  d E =-.670707E-02
  in kB      31.55794    31.55794    59.44227    -0.00000     0.00000     0.00000
  external pressure =       40.85 kB  Pullay stress =        0.00 kB

Mo at 5 GPa, as DFT relaxed it:
Im-3m; a 3.128, b 3.128, c 3.128, α 90.0, β 90.0, γ 90.0
Mo 2a 0.000 0.000 0.000
Mo has 14 neighbours at 2.71–3.13 Å.

VASP's OSZICAR for Mo at 5 GPa, and the stress from its OUTCAR, to which the script adds a correction for the finite basis (the Pulay stress):
       N       E                     dE             d eps       ncg     rms          rms(c)
DAV:   1    -0.266382041520E+02   -0.26638E+02   -0.16577E-01  7296   0.371E+00    0.493E-01
DAV:   2    -0.266383993968E+02   -0.19524E-03   -0.32526E-03  9400   0.606E-01    0.228E-01
DAV:   3    -0.266386817254E+02   -0.28233E-03   -0.47666E-04  9272   0.257E-01    0.719E-02
DAV:   4    -0.266387421437E+02   -0.60418E-04   -0.43089E-05  7568   0.550E-02    0.287E-02
DAV:   5    -0.266387507530E+02   -0.86092E-05   -0.94664E-06  6952   0.195E-02    0.473E-03
DAV:   6    -0.266387519345E+02   -0.11815E-05   -0.46884E-07  8520   0.537E-03    0.150E-03
DAV:   7    -0.266387518168E+02    0.11767E-06   -0.47230E-08  5072   0.187E-03
   1 F= -.26638752E+02 E0= -.26637074E+02  d E =-.335595E-02
  in kB      41.93411    41.93411    41.93411     0.00000    -0.00000     0.00000
  external pressure =       41.93 kB  Pullay stress =        0.00 kB

Ba at 5 GPa, as DFT relaxed it:
Im-3m; a 4.456, b 4.456, c 4.456, α 90.0, β 90.0, γ 90.0
Ba 2a 0.000 0.000 0.000
Ba has 14 neighbours at 3.86–4.46 Å.

VASP's OSZICAR for Ba at 5 GPa, and the stress from its OUTCAR, to which the script adds a correction for the finite basis (the Pulay stress):
       N       E                     dE             d eps       ncg     rms          rms(c)
DAV:   1    -0.271207844084E+02   -0.27121E+02   -0.27926E-01  3904   0.174E+00    0.537E-01
DAV:   2    -0.271222992803E+02   -0.15149E-02   -0.41883E-03  5040   0.235E-01    0.302E-01
DAV:   3    -0.271227614249E+02   -0.46214E-03   -0.93330E-04  4816   0.103E-01    0.426E-02
DAV:   4    -0.271227967120E+02   -0.35287E-04   -0.37331E-05  4912   0.191E-02    0.297E-02
DAV:   5    -0.271227982042E+02   -0.14922E-05   -0.35250E-05  5136   0.175E-02    0.140E-02
DAV:   6    -0.271227988851E+02   -0.68094E-06   -0.11365E-06  5648   0.371E-03    0.471E-03
DAV:   7    -0.271228001323E+02   -0.12472E-05   -0.43438E-07  4816   0.208E-03    0.391E-04
DAV:   8    -0.271228002559E+02   -0.12357E-06   -0.17421E-08  3024   0.482E-04
   1 F= -.27122800E+02 E0= -.27118484E+02  d E =-.863336E-02
  in kB      48.51054    48.51054    48.51054    -0.00000    -0.00000    -0.00000
  external pressure =       48.51 kB  Pullay stress =        0.00 kB
